# The filling of voids for F3-1: Mn3VSb3O13

Its self-consistent runs, the preliminary ones and those for corrections included. Energies and band edges depend on the cutoff and k-points, and different programs and functionals share no zero
| Program | Functional | Cutoff (eV) | Cell | Å³/atom | k-points | Energy (eV) | Pressure (GPa) | Largest force (eV/Å) |
| --- | --- | --- | --- | --- | --- | --- | --- | --- |
| VASP | r2scan+rvv10 (spin) | 600 | Mn3V1Sb3O13 | 11.670 | 14 | −252.88271 | 0.032 | 0.0115 |
| VASP | r2scan+rvv10 (spin) | 600 | Mn3V1Sb3O13 | 11.670 | 68 | −252.88317 | 0.030 | 0.0117 |
| VASP | r2scan+rvv10 (spin) | 500 | Mn3V1Sb3O13Li1 | 11.370 | 14 | −259.68328 |  | 0.2614 |
| VASP | r2scan+rvv10 (spin) | 600 | Mn3V1Sb3O13Li1 | 11.362 | 14 | −259.74351 | 0.000 | 0.0299 |
| VASP | r2scan+rvv10 (spin) | 600 | Mn3V1Sb3O13Li1 | 11.362 | 68 | −259.74392 | 0.001 | 0.0293 |
| VASP | r2scan+rvv10 (spin) | 500 | Mn3V1Sb3O13Li1 | 11.455 | 14 | −259.43322 |  | 0.2527 |
| VASP | r2scan+rvv10 (spin) | 600 | Mn3V1Sb3O13Li1 | 11.415 | 14 | −259.49574 | 0.041 | 0.0208 |
| VASP | r2scan+rvv10 (spin) | 600 | Mn3V1Sb3O13Li1 | 11.415 | 68 | −259.49657 | 0.018 | 0.0205 |
| VASP | r2scan+rvv10 (spin) | 500 | Mn3V1Sb3O13Li1 | 11.362 | 14 | −259.70752 |  | 0.0278 |
| VASP | r2scan+rvv10 (spin) | 600 | Mn3V1Sb3O13Li1 | 11.360 | 26 | −259.74415 | 0.037 | 0.0128 |
| VASP | r2scan+rvv10 (spin) | 600 | Mn3V1Sb3O13Li1 | 11.360 | 68 | −259.74401 | −0.002 | 0.0127 |
| VASP | r2scan+rvv10 (spin) | 500 | Mn3V1Sb3O13Li1 | 11.360 | 26 | −259.61106 |  | 0.5111 |
| VASP | r2scan+rvv10 (spin) | 500 | Mn3V1Sb3O13Li1 | 11.360 | 26 | −259.70742 |  | 0.0271 |
| VASP | r2scan+rvv10 (spin) | 500 | Mn3V1Sb3O13Li1 | 11.360 | 26 | −259.73301 |  | 0.2881 |
| VASP | r2scan+rvv10 (spin) | 500 | Mn3V1Sb3O13Li1 | 11.360 | 26 | −259.63413 |  | 0.5044 |
| VASP | r2scan+rvv10 (spin) | 500 | Mn3V1Sb3O13Li1 | 11.360 | 26 | −259.71919 |  | 0.4005 |
| VASP | r2scan+rvv10 (spin) | 500 | Mn3V1Sb3O13Li1 | 11.360 | 26 | −259.71932 |  | 0.3799 |
| VASP | r2scan+rvv10 (spin) | 500 | Mn3V1Sb3O13Li1 | 11.360 | 26 | −259.72979 |  | 0.0388 |
| VASP | r2scan+rvv10 (spin) | 500 | Mn3V1Sb3O13Li1 | 11.360 | 26 | −259.73413 |  | 0.2823 |
| VASP | r2scan+rvv10 (spin) | 600 | Mn3V1Sb3O13Li1 | 11.360 | 46 | −259.74394 | 0.000 | 0.0129 |
| VASP | r2scan+rvv10 (spin) | 600 | Mn3V1Sb3O13Li1 | 11.358 | 26 | −259.78675 | 0.004 | 0.0137 |
| VASP | r2scan+rvv10 (spin) | 600 | Mn3V1Sb3O13Li1 | 11.358 | 46 | −259.78675 | −0.023 | 0.0133 |
| VASP | r2scan+rvv10 (spin) | 500 | Mn6O8 | 11.164 | 8 | −171.78652 |  | 0.0314 |
| VASP | r2scan+rvv10 (spin) | 600 | Mn6O8 | 11.203 | 8 | −171.84265 | −0.045 | 0.0087 |
| VASP | r2scan+rvv10 (spin) | 600 | Mn6O8 | 11.203 | 21 | −171.84259 | −0.047 | 0.0091 |
| VASP | r2scan+rvv10 (spin) | 500 | Mn6O8 | 11.203 | 12 | −172.09350 |  | 0.2446 |
| VASP | r2scan+rvv10 (spin) | 500 | Mn6O8 | 11.203 | 12 | −171.79116 |  | 0.0199 |
| VASP | r2scan+rvv10 (spin) | 500 | Mn6O8 | 11.203 | 12 | −172.18138 |  | 0.1292 |
| VASP | r2scan+rvv10 (spin) | 500 | Mn6O8 | 11.203 | 18 | −172.27671 |  | 0.2018 |
| VASP | r2scan+rvv10 (spin) | 600 | Mn6O8 | 11.007 | 8 | −172.36960 | 0.029 | 0.0121 |
| VASP | r2scan+rvv10 (spin) | 500 | Sb8O12 | 16.799 | 8 | −300.57748 |  | 0.0782 |
| VASP | r2scan+rvv10 | 600 | Sb8O12 | 16.336 | 6 | −300.61835 | 0.066 | 0.0153 |
| VASP | r2scan+rvv10 | 600 | Sb8O12 | 16.336 | 18 | −300.62714 | 0.069 | 0.0147 |
| VASP | r2scan+rvv10 (spin) | 500 | Li6V2O8 | 10.429 | 12 | −143.33519 |  | 0.3984 |
| VASP | r2scan+rvv10 | 600 | Li6V2O8 | 10.380 | 10 | −143.42132 | −0.054 | 0.0222 |
| VASP | r2scan+rvv10 | 600 | Li6V2O8 | 10.380 | 30 | −143.42128 | −0.153 | 0.0223 |
| VASP | r2scan+rvv10 (spin) | 500 | Mn1Sb1O4 | 11.385 | 20 | −75.43772 |  | 0.0082 |
| VASP | r2scan+rvv10 (spin) | 600 | Mn1Sb1O4 | 11.268 | 20 | −75.45444 | 0.085 | 0.0106 |
| VASP | r2scan+rvv10 (spin) | 600 | Mn1Sb1O4 | 11.268 | 76 | −75.45512 | 0.079 | 0.0096 |
| VASP | r2scan+rvv10 (spin) | 500 | Mn2Sb2O8 | 11.268 | 20 | −150.98537 |  | 0.0903 |
| VASP | r2scan+rvv10 (spin) | 500 | Mn1Sb1O4 | 11.268 | 33 | −75.44542 |  | 0.0258 |
| VASP | r2scan+rvv10 (spin) | 500 | Mn2Sb2O8 | 11.268 | 18 | −151.00180 |  | 0.0720 |
| VASP | r2scan+rvv10 (spin) | 500 | Mn2Sb2O8 | 11.268 | 24 | −151.01637 |  | 0.0949 |
| VASP | r2scan+rvv10 (spin) | 500 | Mn2Sb2O8 | 11.268 | 23 | −150.90159 |  | 0.0298 |
| VASP | r2scan+rvv10 (spin) | 600 | Mn2Sb2O8 | 11.268 | 48 | −151.03919 | −0.415 | 0.1113 |
| VASP | r2scan+rvv10 (spin) | 500 | Mn2V2O7 | 12.432 | 14 | −131.02337 |  | 0.3138 |
| VASP | r2scan+rvv10 (spin) | 600 | Mn2V2O7 | 12.250 | 14 | −131.12688 | 0.186 | 0.0120 |
| VASP | r2scan+rvv10 (spin) | 600 | Mn2V2O7 | 12.250 | 60 | −131.12570 | 0.052 | 0.0187 |
| VASP | r2scan+rvv10 (spin) | 500 | Mn2V2O7 | 12.250 | 24 | −131.06689 |  | 0.0190 |
| VASP | r2scan+rvv10 (spin) | 500 | Mn2V2O7 | 12.250 | 24 | −131.06689 |  | 0.0192 |
| VASP | r2scan+rvv10 (spin) | 500 | Mn2V2O7 | 12.250 | 24 | −131.00932 |  | 0.2142 |
| VASP | r2scan+rvv10 (spin) | 500 | Mn4V4O14 | 12.250 | 14 | −262.10076 |  | 0.1362 |
| VASP | r2scan+rvv10 (spin) | 500 | Mn2V2O7 | 12.250 | 28 | −131.06632 |  | 0.0201 |
| VASP | r2scan+rvv10 (spin) | 500 | Mn4V4O14 | 12.250 | 15 | −262.13388 |  | 0.0775 |
| VASP | r2scan+rvv10 (spin) | 500 | Mn4V4O14 | 12.250 | 28 | −262.04773 |  | 0.2030 |
| VASP | r2scan+rvv10 (spin) | 500 | Mn2V2O7 | 12.250 | 34 | −131.06693 |  | 0.0201 |
| VASP | r2scan+rvv10 (spin) | 600 | Mn2V2O7 | 12.250 | 46 | −131.12564 | 0.057 | 0.0187 |
| VASP | r2scan+rvv10 (spin) | 500 | Mn16O24 | 10.415 | 4 | −453.12808 |  | 4.1524 |
| VASP | r2scan+rvv10 (spin) | 600 | Mn16O24 | 10.373 | 4 | −480.54114 | −0.032 | 0.0268 |
| VASP | r2scan+rvv10 (spin) | 500 | Mn16O24 | 10.373 | 7 | −478.94513 |  | 0.3859 |
| VASP | r2scan+rvv10 (spin) | 500 | Mn16O24 | 10.373 | 7 | −480.37060 |  | 0.0351 |
| VASP | r2scan+rvv10 (spin) | 500 | Mn16O24 | 10.373 | 14 | −479.34909 |  | 0.3764 |
| VASP | r2scan+rvv10 (spin) | 600 | Mn16O24 | 10.337 | 10 | −479.95910 | 0.029 | 0.0285 |
| VASP | r2scan+rvv10 (spin) | 600 | Mn16O24 | 10.373 | 11 | −480.52869 | −0.046 | 0.0258 |
| VASP | r2scan+rvv10 (spin) | 600 | Mn16O24 | 10.337 | 21 | −479.95961 | 0.055 | 0.0287 |
| VASP | r2scan+rvv10 (spin) | 500 | Sb4O8 | 12.907 | 13 | −166.10136 |  | 0.0462 |
| VASP | r2scan+rvv10 | 600 | Sb4O8 | 12.715 | 12 | −166.12668 | −0.070 | 0.0112 |
| VASP | r2scan+rvv10 | 600 | Sb4O8 | 12.715 | 42 | −166.12363 | −0.074 | 0.0109 |
| VASP | r2scan+rvv10 (spin) | 500 | V2Sb2O8 | 11.020 | 9 | −154.03402 |  | 0.2259 |
| VASP | r2scan+rvv10 (spin) | 600 | V2Sb2O8 | 10.955 | 13 | −154.05924 | 0.035 | 0.0255 |
| VASP | r2scan+rvv10 | 500 | V2Sb2O8 | 10.955 | 18 | −151.66959 |  | 0.8579 |
| VASP | r2scan+rvv10 (spin) | 500 | V2Sb2O8 | 10.955 | 18 | −154.03901 |  | 0.0237 |
| VASP | r2scan+rvv10 (spin) | 500 | V2Sb2O8 | 10.955 | 18 | −153.95929 |  | 0.1865 |
| VASP | r2scan+rvv10 (spin) | 500 | V4Sb4O16 | 10.955 | 18 | −307.96822 |  | 0.2200 |
| VASP | r2scan+rvv10 (spin) | 500 | V2Sb2O8 | 10.955 | 17 | −154.04298 |  | 0.0250 |
| VASP | r2scan+rvv10 (spin) | 600 | V2Sb2O8 | 10.955 | 40 | −154.05947 | −0.041 | 0.0223 |
| VASP | r2scan+rvv10 (spin) | 600 | Mn3V1Sb3O13Li1 | 11.358 | 46 | −259.78673 | −0.037 | 0.0134 |
